# A search for the voltage window for F2-1: Al3Co2Cu9B2P2Cl36

Its self-consistent runs, the preliminary ones and those for corrections included. Energies and band edges depend on the cutoff and k-points, and different programs and functionals share no zero
| Program | Functional | Cutoff (eV) | Cell | Å³/atom | k-points | Energy (eV) | Pressure (GPa) | Largest force (eV/Å) |
| --- | --- | --- | --- | --- | --- | --- | --- | --- |
| VASP | r2scan+rvv10 (spin) | 500 | Al2Cl6 | 23.425 | 10 | −62.46462 |  | 0.0332 |
| VASP | r2scan+rvv10 | 600 | Al2Cl6 | 21.958 | 10 | −62.51105 | 0.024 | 0.0034 |
| VASP | r2scan+rvv10 | 600 | Al2Cl6 | 21.958 | 39 | −62.51158 | 0.113 | 0.0038 |
| VASP | r2scan+rvv10 (spin) | 500 | B2Cl6 | 28.130 | 6 | −58.25734 |  | 0.0091 |
| VASP | r2scan+rvv10 | 600 | B2Cl6 | 24.789 | 6 | −58.33755 | 0.000 | 0.0007 |
| VASP | r2scan+rvv10 | 600 | B2Cl6 | 24.740 | 6 | −58.33757 | 0.004 | 0.0013 |
| VASP | r2scan+rvv10 | 600 | B2Cl6 | 24.740 | 15 | −58.33772 | 0.084 | 0.0009 |
| VASP | r2scan+rvv10 (spin) | 500 | Co1Cl2 | 23.249 | 10 | −28.51594 |  | 0.0247 |
| VASP | r2scan+rvv10 (spin) | 600 | Co1Cl2 | 20.544 | 8 | −28.60235 | 0.003 | 0.0051 |
| VASP | r2scan+rvv10 (spin) | 600 | Co1Cl2 | 20.480 | 8 | −28.60209 | 0.221 | 0.0023 |
| VASP | r2scan+rvv10 | 500 | Co1Cl2 | 20.480 | 10 | −27.00947 |  | 0.7669 |
| VASP | r2scan+rvv10 (spin) | 500 | Co1Cl2 | 20.480 | 10 | −28.55982 |  | 0.0019 |
| VASP | r2scan+rvv10 (spin) | 500 | Co2Cl4 | 20.480 | 13 | −57.09522 |  | 0.0163 |
| VASP | r2scan+rvv10 (spin) | 500 | Co2Cl4 | 20.480 | 8 | −57.12413 |  | 0.0072 |
| VASP | r2scan+rvv10 (spin) | 500 | Co1Cl2 | 20.480 | 16 | −28.55935 |  | 0.0022 |
| VASP | r2scan+rvv10 (spin) | 500 | Co2Cl4 | 20.480 | 21 | −57.09780 |  | 0.0147 |
| VASP | r2scan+rvv10 (spin) | 500 | Co1Cl2 | 20.480 | 20 | −28.55966 |  | 0.0020 |
| VASP | r2scan+rvv10 (spin) | 600 | Co2Cl4 | 20.480 | 21 | −57.20838 | 0.011 | 0.0030 |
| VASP | r2scan+rvv10 (spin) | 500 | Co1Cl2 | 23.249 | 35 | −28.51585 |  | 0.0248 |
| VASP | r2scan+rvv10 (spin) | 500 | Co2Cl4 | 23.249 | 46 | −57.00877 |  | 0.0077 |
| VASP | r2scan+rvv10 (spin) | 500 | Cl4Cu3 | 20.841 | 8 | −59.62369 |  | 0.0148 |
| VASP | r2scan+rvv10 | 600 | Cl4Cu3 | 20.216 | 12 | −59.58396 | 0.021 | 0.0034 |
| VASP | r2scan+rvv10 (spin) | 500 | Cl4Cu3 | 20.216 | 18 | −59.60945 |  | 0.0203 |
| VASP | r2scan+rvv10 | 500 | Cl4Cu3 | 20.216 | 18 | −59.59877 |  | 0.0188 |
| VASP | r2scan+rvv10 (spin) | 500 | Cl4Cu3 | 20.216 | 18 | −59.60946 |  | 0.0211 |
| VASP | r2scan+rvv10 (spin) | 500 | Cl4Cu3 | 20.216 | 21 | −59.60945 |  | 0.0204 |
| VASP | r2scan+rvv10 (spin) | 600 | Cl4Cu3 | 20.216 | 48 | −59.61349 | 0.201 | 0.0224 |
| VASP | r2scan+rvv10 (spin) | 500 | Co4P12 | 14.173 | 4 | −170.31351 |  | 0.0620 |
| VASP | r2scan+rvv10 | 600 | Co4P12 | 14.105 | 7 | −170.51046 | 0.057 | 0.0059 |
| VASP | r2scan+rvv10 (spin) | 500 | Co4P12 | 14.105 | 11 | −170.32526 |  | 0.0433 |
| VASP | r2scan+rvv10 | 500 | Co4P12 | 14.105 | 11 | −170.32527 |  | 0.0442 |
| VASP | r2scan+rvv10 | 600 | Co4P12 | 14.105 | 18 | −170.50248 | 0.113 | 0.0496 |
| VASP | r2scan+rvv10 (spin) | 500 | B4P4Cl24 | 30.763 | 5 | −234.55466 |  | 0.1595 |
| VASP | r2scan+rvv10 | 600 | B4P4Cl24 | 24.791 | 3 | −235.38449 | −0.051 | 0.0066 |
| VASP | r2scan+rvv10 | 600 | B4P4Cl24 | 24.608 | 3 | −235.38506 | 0.011 | 0.0010 |
| VASP | r2scan+rvv10 | 600 | B4P4Cl24 | 24.608 | 10 | −235.38789 | 0.088 | 0.0018 |
| VASP | r2scan+rvv10 (spin) | 500 | Li4Al4Cl16 | 25.333 | 5 | −181.25940 |  | 0.0980 |
| VASP | r2scan+rvv10 | 600 | Li4Al4Cl16 | 23.226 | 5 | −181.48350 | −0.026 | 0.0142 |
| VASP | r2scan+rvv10 | 600 | Li4Al4Cl16 | 23.226 | 15 | −181.48348 | 0.054 | 0.0349 |
| VASP | r2scan+rvv10 (spin) | 500 | B2Cl6 | 29.147 | 6 | −58.17934 |  | 0.0103 |
| VASP | r2scan+rvv10 | 600 | B2Cl6 | 24.664 | 6 | −58.33728 | 0.002 | 0.0163 |
| VASP | r2scan+rvv10 | 600 | B2Cl6 | 24.743 | 6 | −58.33754 | −0.000 | 0.0011 |
| VASP | r2scan+rvv10 | 600 | B2Cl6 | 24.743 | 15 | −58.33769 | 0.081 | 0.0008 |
| VASP | r2scan+rvv10 (spin) | 500 | Co1Cl2 | 22.325 | 12 | −28.53237 |  | 0.0462 |
| VASP | r2scan+rvv10 (spin) | 600 | Co1Cl2 | 20.352 | 12 | −28.60123 | −0.015 | 0.0052 |
| VASP | r2scan+rvv10 (spin) | 600 | Co1Cl2 | 20.475 | 12 | −28.60150 | −0.113 | 0.0022 |
| VASP | r2scan+rvv10 | 500 | Co1Cl2 | 20.475 | 17 | −27.03101 |  | 0.8083 |
| VASP | r2scan+rvv10 (spin) | 500 | Co1Cl2 | 20.475 | 17 | −28.56032 |  | 0.0028 |
| VASP | r2scan+rvv10 (spin) | 500 | Co2Cl4 | 20.475 | 25 | −57.09953 |  | 0.0165 |
| VASP | r2scan+rvv10 (spin) | 500 | Co1Cl2 | 20.475 | 24 | −28.56140 |  | 0.0025 |
| VASP | r2scan+rvv10 (spin) | 500 | Co2Cl4 | 20.475 | 10 | −57.12507 |  | 0.0075 |
| VASP | r2scan+rvv10 (spin) | 500 | Co2Cl4 | 20.475 | 28 | −57.10002 |  | 0.0151 |
| VASP | r2scan+rvv10 (spin) | 600 | Co1Cl2 | 20.475 | 56 | −28.60270 | −0.025 | 0.0029 |
| VASP | r2scan+rvv10 (spin) | 500 | Cu4Li2Cl8 | 18.862 | 10 | −112.12367 |  | 0.1153 |
| VASP | r2scan+rvv10 (spin) | 600 | Cu4Li2Cl8 | 18.597 | 10 | −112.15430 | 0.020 | 0.0050 |
| VASP | r2scan+rvv10 (spin) | 600 | Cu4Li2Cl8 | 18.597 | 34 | −112.15460 | 0.035 | 0.0048 |
| VASP | r2scan+rvv10 | 500 | Cu4Li2Cl8 | 18.597 | 14 | −111.89603 |  | 0.1055 |
| VASP | r2scan+rvv10 (spin) | 500 | Cu4Li2Cl8 | 18.597 | 14 | −112.14172 |  | 0.0052 |
| VASP | r2scan+rvv10 (spin) | 500 | Cu4Li2Cl8 | 18.597 | 14 | −112.14172 |  | 0.0041 |
| VASP | r2scan+rvv10 (spin) | 500 | Cu4Li2Cl8 | 18.597 | 14 | −112.12825 |  | 0.0262 |
| VASP | r2scan+rvv10 (spin) | 500 | Cu8Li4Cl16 | 18.597 | 11 | −224.27353 |  | 0.0243 |
| VASP | r2scan+rvv10 (spin) | 500 | Cu4Li2Cl8 | 18.597 | 17 | −112.14204 |  | 0.0056 |
| VASP | r2scan+rvv10 (spin) | 600 | Cu4Li2Cl8 | 18.597 | 24 | −112.15414 | 0.041 | 0.0050 |
| VASP | r2scan+rvv10 (spin) | 500 | P4Cl16Cu4 | 27.659 | 5 | −188.38908 |  | 0.4256 |
| VASP | r2scan+rvv10 | 600 | P4Cl16Cu4 | 24.692 | 4 | −188.67918 | 0.028 | 0.0085 |
| VASP | r2scan+rvv10 | 600 | P4Cl16Cu4 | 24.692 | 17 | −188.67781 | 0.088 | 0.0080 |
| VASP | r2scan+rvv10 (spin) | 500 | Cu1Cl2 | 23.128 | 25 | −24.36504 |  | 0.0871 |
| VASP | r2scan+rvv10 (spin) | 600 | Cu1Cl2 | 21.178 | 25 | −24.38651 | 0.010 | 0.0034 |
| VASP | r2scan+rvv10 (spin) | 600 | Cu1Cl2 | 21.162 | 25 | −24.38641 | 0.023 | 0.0008 |
| VASP | r2scan+rvv10 (spin) | 600 | Cu1Cl2 | 21.162 | 138 | −24.38665 | 0.091 | 0.0021 |
| VASP | r2scan+rvv10 | 500 | Cu1Cl2 | 21.162 | 41 | −24.13643 |  | 0.0247 |
| VASP | r2scan+rvv10 (spin) | 500 | Cu1Cl2 | 21.162 | 41 | −24.38846 |  | 0.0016 |
| VASP | r2scan+rvv10 (spin) | 500 | Cu2Cl4 | 21.162 | 34 | −48.74661 |  | 0.0020 |
| VASP | r2scan+rvv10 (spin) | 500 | Cu2Cl4 | 21.162 | 25 | −48.77505 |  | 0.0049 |
| VASP | r2scan+rvv10 (spin) | 500 | Cu2Cl4 | 21.162 | 32 | −48.78576 |  | 0.0073 |
| VASP | r2scan+rvv10 (spin) | 500 | Cu1Cl2 | 21.162 | 60 | −24.38833 |  | 0.0021 |
| VASP | r2scan+rvv10 (spin) | 500 | Cu2Cl4 | 21.162 | 37 | −48.75330 |  | 0.0092 |
| VASP | r2scan+rvv10 (spin) | 500 | Cu1Cl2 | 21.162 | 46 | −24.38849 |  | 0.0016 |
| VASP | r2scan+rvv10 (spin) | 600 | Cu2Cl4 | 21.162 | 58 | −48.78256 | 0.056 | 0.0099 |
